# Phonons of TlGaF4 in DFT: Tl2GaRhF6

Calculated with VASP (r²SCAN+rVV10) and phonopy.

## The displacements

| Run | Atom | Displacement (Å) | Energy above the undisplaced cell (meV) | Restoring force over displacement (eV/Å²) | Electronic steps |
| --- | --- | --- | --- | --- | --- |
| 1 | F 1 | 0.0132 0.0150 −0.0000 | 1.96 | 5.135 | 18 |
| 2 | F 1 | −0.0132 0.0150 0.0000 | 3.30 | 12.068 | 22 |
| 3 | F 1 | −0.0076 0.0000 0.0185 | 1.46 | 2.657 | 33 |
| 4 | F 25 | 0.0132 0.0150 −0.0000 | 2.65 | 10.478 | 40 |
| 5 | F 25 | −0.0132 0.0150 0.0000 | 1.39 | 4.689 | 18 |
| 6 | F 25 | −0.0076 0.0000 0.0185 | 2.86 | 10.737 | 21 |
| 7 | Ga 49 | 0.0132 0.0150 −0.0000 | 4.73 | 20.461 | 22 |
| 8 | Ga 49 | −0.0132 0.0150 0.0000 | 5.90 | 25.443 | 18 |
| 9 | Ga 49 | −0.0076 0.0000 0.0185 | 4.19 | 17.588 | 27 |
| 10 | Tl 61 | 0.0132 0.0150 −0.0000 | 1.10 | 2.604 | 41 |
| 11 | Tl 61 | −0.0076 0.0000 0.0185 | 0.49 | 1.793 | 18 |
| 12 | F 1 | −0.0132 −0.0150 0.0000 | 1.70 | 5.214 | 20 |
| 13 | F 1 | 0.0132 −0.0150 −0.0000 | 2.58 | 11.278 | 18 |
| 14 | F 1 | 0.0076 0.0000 −0.0185 | 1.42 | 2.695 | 23 |
| 15 | F 25 | −0.0132 −0.0150 0.0000 | 3.26 | 11.012 | 43 |
| 16 | F 25 | 0.0132 −0.0150 −0.0000 | 1.21 | 4.724 | 29 |
| 17 | F 25 | 0.0076 0.0000 −0.0185 | 3.08 | 11.212 | 17 |
| 18 | Tl 61 | −0.0132 −0.0150 0.0000 | 1.35 | 2.729 | 17 |
| 19 | Ga 49 | −0.0132 −0.0150 0.0000 | 4.69 | 20.461 | 19 |
| 20 | Ga 49 | 0.0132 −0.0150 −0.0000 | 5.80 | 25.445 | 17 |
| 21 | Ga 49 | 0.0076 0.0000 −0.0185 | 3.86 | 17.569 | 21 |
| 22 | Tl 61 | 0.0076 0.0000 −0.0185 | 1.15 | 1.794 | 23 |

## The run that the report quotes

```
DAV:  11    -0.108891272863E+04    0.77096E-03   -0.18674E-04  1256   0.612E-02    0.310E-01
DAV:  12    -0.108891238858E+04    0.34004E-03   -0.83568E-05  1256   0.339E-02    0.210E-01
DAV:  13    -0.108891220799E+04    0.18060E-03   -0.25396E-05  1016   0.241E-02    0.167E-01
DAV:  14    -0.108891176870E+04    0.43928E-03   -0.25398E-05   992   0.312E-02    0.533E-02
DAV:  15    -0.108891163926E+04    0.12945E-03   -0.26188E-05  1152   0.158E-02    0.263E-02
DAV:  16    -0.108891163625E+04    0.30044E-05   -0.61877E-06   736   0.106E-02    0.276E-02
DAV:  17    -0.108891163788E+04   -0.16292E-05   -0.11662E-06   608   0.555E-03
   1 F= -.10889116E+04 E0= -.10889116E+04  d E =-.245052E-28
```

```
  FREE ENERGIE OF THE ION-ELECTRON SYSTEM (eV)
  ---------------------------------------------------
  free  energy   TOTEN  =     -1088.91163788 eV

  energy  without entropy=    -1088.91163788  energy(sigma->0) =    -1088.91163788
 POSITION                                       TOTAL-FORCE (eV/Angst)
 -----------------------------------------------------------------------------------
     -1.71636      6.03585      0.59138        -0.009530     -0.003435      0.004706
     -1.71636     11.21545      0.59138         0.176377     -0.063563      0.063645
      5.09585      8.62565      0.56604        -0.001834     -0.008184      0.006006
     -3.69581      6.03585      5.40662        -0.006504     -0.006821      0.003547
     -3.69581     11.21545      5.40662        -0.004191     -0.008039      0.006259
      3.11640      8.62565      5.38127        -0.004013     -0.008158      0.005624
     -6.08557      8.62565      1.84158         0.011673     -0.005634     -0.006527
      0.72663      6.03585      1.81623        -0.003970     -0.002200     -0.001381
      0.72663     11.21545      1.81623        -0.000671     -0.008537     -0.008061
     -8.06502      8.62565      6.65682         0.010706     -0.002974     -0.000093
     -1.25282      6.03585      6.63147         0.003269     -0.005567     -0.012265
     -1.25282     11.21545      6.63147         0.002510     -0.006342     -0.004565
     -0.26309      4.32337      4.22385         0.005800      0.006835     -0.003856
     -0.26309      9.50297      4.22385         0.003396      0.007992     -0.006590
     -7.07530      6.91317      4.24920         0.005998      0.006654     -0.004471
     -2.24254      4.32337      9.03909         0.167507     -0.046335      0.046066
     -2.24254      9.50297      9.03909         0.000280      0.011410     -0.005458
     -9.05475      6.91317      9.06443         0.008126      0.006629     -0.004159
     -2.70609      9.50297      2.99900        -0.006345      0.009376     -0.002007
      4.10612      6.91317      2.97365         0.001088      0.012029      0.010153
     -2.70609      4.32337      2.99900        -0.007238      0.008608      0.005552
     -4.68554      9.50297      7.81424        -0.013477      0.012794      0.009027
      2.12667      6.91317      7.78889         0.001890      0.009254      0.003579
     -4.68554      4.32337      7.81424        -0.010478      0.006409      0.002037
     -4.64301      8.08366      4.05590         0.004334      0.017149      0.005177
      2.16920      5.49386      4.03055         0.002225      0.013497      0.014355
      2.16920     10.67346      4.03055         0.002717      0.016143      0.005791
     -6.62246      8.08366      8.87113         0.003372      0.026174      0.006422
      0.18975      5.49386      8.84578         0.002768     -0.026560      0.015252
      0.18975     10.67346      8.84578         0.002391      0.016083      0.006083
     -5.13838     10.67346      3.19230        -0.001228      0.009049     -0.009228
      1.67383      8.08366      3.16696        -0.006483      0.019681     -0.005471
     -5.13838      5.49386      3.19230        -0.004125      0.015437     -0.007544
     -7.11783     10.67346      8.00754         0.013639     -0.019330     -0.050664
     -0.30562      8.08366      7.98219        -0.004484      0.020446     -0.007408
     -7.11783      5.49386      8.00754        -0.005609      0.017977     -0.005619
     -4.14865     10.04496      0.78469        -0.005993     -0.058703      0.002282
      2.66356      7.45516      0.75934        -0.004095     -0.005046     -0.007480
     -4.14865      4.86536      0.78469        -0.005208     -0.015112     -0.007714
     -6.12810     10.04496      5.59992        -0.005210     -0.017737      0.000460
      0.68411      7.45516      5.57457        -0.003052     -0.013922     -0.008618
     -6.12810      4.86536      5.59992        -0.004824     -0.014957     -0.008051
     -3.65328      7.45516      1.64828         0.003260     -0.010762      0.006332
      3.15892      4.86536      1.62293         0.021680     -0.049085     -0.033136
      3.15892     10.04496      1.62293         0.002010     -0.013341      0.008027
     -5.63273      7.45516      6.46351         0.001297     -0.011555      0.008216
      1.17947      4.86536      6.43817         0.006597     -0.022222      0.004352
      1.17947     10.04496      6.43817         0.003505     -0.015887      0.006018
     -3.39292     11.63908      0.01263        -0.410316      0.317221     -0.054320
      3.40610      9.06431     -0.01267         0.001166     -0.011303      0.000819
     -3.40610      6.47451      0.01267         0.001075     -0.010794      0.000832
      1.42665      3.88470      4.80256         0.000424      0.010239     -0.005983
      1.42665      9.06431      4.80256         0.001414     -0.003247      0.001262
     -5.38556      6.47451      4.82791         0.001442     -0.002654      0.001098
     -4.39583      9.06431      2.42029        -0.011418     -0.011111      0.023508
      2.41638      6.47451      2.39494         0.010434     -0.029831     -0.026320
     -4.39583      3.88471      2.42029         0.007063     -0.001071      0.002898
     -6.37528      9.06431      7.23553         0.010199     -0.030249     -0.026754
      0.43693      6.47451      7.21018        -0.011262     -0.010708      0.023782
     -6.37528      3.88471      7.23553         0.007096     -0.001134      0.002858
     -1.48459      6.57552      3.61143         0.002537      0.022958      0.001302
     -1.48459     11.75512      3.61143        -0.001788      0.032163      0.007514
     -1.48459      1.39591      3.61143        -0.002539      0.027187     -0.001852
     -3.46404      6.57552      8.42666         0.016573      0.007486      0.007099
     -3.46404     11.75512      8.42666         0.012638      0.030415     -0.006700
     -3.46404      1.39591      8.42666        -0.006256      0.031388     -0.001414
     -0.49486      8.96330      1.20381         0.016908     -0.045534      0.007189
     -0.49486     14.14291      1.20381        -0.006318     -0.021582     -0.001538
     -0.49486      3.78370      1.20381         0.012664     -0.022757     -0.006793
     -2.47431      8.96330      6.01904         0.002678     -0.029814      0.001379
     -2.47431     14.14291      6.01904        -0.002564     -0.025794     -0.001981
     -2.47431      3.78370      6.01904        -0.001700     -0.021090      0.007517
 -----------------------------------------------------------------------------------
    total drift:                               -0.002802      0.000817     -0.004701
```

## Frequencies at the wave vectors that the supercell holds, in THz

(−0.333, 0.500, −0.333): 0.80 0.80 1.17 1.17 1.99 1.99 2.66 2.66 3.02 3.02 3.79 3.79 4.83 4.83 5.50 5.50 5.94 5.94 6.86 6.86 6.92 6.92 8.34 8.34 9.14 9.14 11.06 11.06 12.42 12.42 15.15 15.15 16.77 16.77 17.64 17.64

(0.333, 0.000, 0.333): 0.96 1.08 1.39 1.43 1.50 2.04 2.21 2.64 2.90 3.12 3.49 4.02 4.27 4.48 5.08 5.66 5.81 6.33 6.68 7.23 7.24 7.87 8.01 8.27 9.02 9.49 9.79 10.82 13.13 13.23 13.52 14.72 16.32 17.39 17.71 18.43

(0.000, 0.500, 0.000): 1.15 1.15 1.48 1.48 1.63 1.63 2.46 2.46 3.41 3.41 3.93 3.93 4.62 4.62 5.07 5.07 6.65 6.65 6.71 6.71 7.56 7.56 8.41 8.41 8.91 8.91 10.20 10.20 12.95 12.95 14.37 14.37 16.83 16.83 18.05 18.05
